# Phonons of S6 in DFT: Mg3TeI10

Calculated with VASP (r²SCAN+rVV10) and phonopy.

## The displacements

| Run | Atom | Displacement (Å) | Energy above the undisplaced cell (meV) | Restoring force over displacement (eV/Å²) | Electronic steps |
| --- | --- | --- | --- | --- | --- |
| 1 | Mg 1 | −0.0110 −0.0167 −0.0001 | 0.67 | 3.597 | 14 |
| 2 | Mg 1 | −0.0111 0.0166 0.0000 | 0.75 | 3.506 | 14 |
| 3 | Mg 1 | 0.0000 0.0075 −0.0185 | 0.78 | 3.344 | 14 |
| 4 | Mg 3 | −0.0110 −0.0167 −0.0001 | 0.63 | 3.303 | 14 |
| 5 | Mg 3 | −0.0111 0.0166 0.0000 | 0.73 | 3.485 | 14 |
| 6 | Mg 3 | 0.0000 0.0075 −0.0185 | 0.85 | 3.334 | 14 |
| 7 | Mg 5 | −0.0110 −0.0167 −0.0001 | 0.37 | 3.053 | 14 |
| 8 | Mg 5 | −0.0111 0.0166 0.0000 | 0.77 | 3.505 | 14 |
| 9 | Mg 5 | 0.0000 0.0075 −0.0185 | 0.83 | 3.350 | 14 |
| 10 | Te 13 | −0.0110 −0.0167 −0.0001 | 1.05 | 8.545 | 14 |
| 11 | Te 13 | −0.0111 0.0166 0.0000 | 2.07 | 7.895 | 14 |
| 12 | Te 13 | 0.0000 0.0075 −0.0185 | 2.47 | 8.651 | 14 |
| 13 | I 17 | −0.0110 −0.0167 −0.0001 | −0.06 | 2.974 | 11 |
| 14 | I 17 | −0.0111 0.0166 0.0000 | 1.46 | 3.361 | 14 |
| 15 | I 17 | 0.0000 0.0075 −0.0185 | 0.28 | 3.434 | 14 |
| 16 | I 19 | −0.0110 −0.0167 −0.0001 | 0.80 | 3.492 | 14 |
| 17 | I 19 | −0.0111 0.0166 0.0000 | 0.78 | 3.403 | 14 |
| 18 | I 19 | 0.0000 0.0075 −0.0185 | 0.54 | 3.522 | 14 |
| 19 | I 21 | −0.0110 −0.0167 −0.0001 | 0.71 | 6.935 | 14 |
| 20 | I 21 | −0.0111 0.0166 0.0000 | 0.70 | 2.817 | 14 |
| 21 | I 21 | 0.0000 0.0075 −0.0185 | 0.64 | 1.772 | 14 |
| 22 | I 23 | −0.0110 −0.0167 −0.0001 | 0.73 | 3.611 | 14 |
| 23 | I 23 | −0.0111 0.0166 0.0000 | 0.87 | 3.567 | 11 |
| 24 | I 23 | 0.0000 0.0075 −0.0185 | 0.65 | 3.416 | 14 |
| 25 | I 25 | −0.0110 −0.0167 −0.0001 | 0.62 | 3.041 | 14 |
| 26 | I 25 | −0.0111 0.0166 0.0000 | 0.77 | 3.966 | 14 |
| 27 | I 25 | 0.0000 0.0075 −0.0185 | 0.39 | 1.868 | 14 |
| 28 | I 27 | −0.0110 −0.0167 −0.0001 | 0.74 | 3.315 | 14 |
| 29 | I 27 | −0.0111 0.0166 0.0000 | 0.27 | 3.298 | 14 |
| 30 | I 27 | 0.0000 0.0075 −0.0185 | 0.67 | 3.115 | 14 |
| 31 | I 29 | −0.0110 −0.0167 −0.0001 | 0.33 | 1.456 | 40 |
| 32 | I 29 | −0.0111 0.0166 0.0000 | 0.66 | 3.502 | 14 |
| 33 | I 29 | 0.0000 0.0075 −0.0185 | 0.57 | 3.175 | 11 |
| 34 | I 35 | −0.0110 −0.0167 −0.0001 | 0.35 | 1.370 | 14 |
| 35 | I 35 | −0.0111 0.0166 0.0000 | 0.79 | 1.907 | 14 |
| 36 | I 35 | 0.0000 0.0075 −0.0185 | 0.53 | 5.785 | 14 |
| 37 | I 41 | −0.0110 −0.0167 −0.0001 | 0.67 | 3.445 | 14 |
| 38 | I 41 | −0.0111 0.0166 0.0000 | 0.56 | 3.537 | 14 |
| 39 | I 41 | 0.0000 0.0075 −0.0185 | 0.81 | 3.141 | 14 |
| 40 | I 43 | −0.0110 −0.0167 −0.0001 | 0.62 | 3.106 | 14 |
| 41 | I 43 | −0.0111 0.0166 0.0000 | 0.64 | 3.274 | 14 |
| 42 | I 43 | 0.0000 0.0075 −0.0185 | 0.55 | 3.353 | 14 |
| 43 | Mg 1 | 0.0110 0.0167 0.0001 | 0.76 | 3.596 | 14 |
| 44 | Mg 1 | 0.0111 −0.0166 −0.0000 | 0.66 | 3.530 | 14 |
| 45 | Mg 1 | −0.0000 −0.0075 0.0185 | 0.56 | 3.351 | 14 |
| 46 | Mg 3 | 0.0110 0.0167 0.0001 | 0.68 | 3.296 | 14 |
| 47 | Mg 3 | 0.0111 −0.0166 −0.0000 | 0.67 | 3.507 | 14 |
| 48 | Mg 3 | −0.0000 −0.0075 0.0185 | 0.48 | 3.342 | 14 |
| 49 | Mg 5 | 0.0110 0.0167 0.0001 | 0.84 | 3.016 | 14 |
| 50 | Mg 5 | 0.0111 −0.0166 −0.0000 | 0.63 | 3.498 | 14 |
| 51 | Mg 5 | −0.0000 −0.0075 0.0185 | 0.51 | 3.372 | 14 |
| 52 | Te 13 | 0.0110 0.0167 0.0001 | 2.44 | 8.949 | 14 |
| 53 | Te 13 | 0.0111 −0.0166 −0.0000 | 1.08 | 7.861 | 14 |
| 54 | Te 13 | −0.0000 −0.0075 0.0185 | 0.93 | 8.349 | 14 |
| 55 | I 17 | 0.0110 0.0167 0.0001 | 1.27 | 3.104 | 14 |
| 56 | I 17 | 0.0111 −0.0166 −0.0000 | −0.13 | 3.290 | 14 |
| 57 | I 17 | −0.0000 −0.0075 0.0185 | 1.10 | 3.487 | 14 |
| 58 | I 19 | 0.0110 0.0167 0.0001 | 0.59 | 3.434 | 14 |
| 59 | I 19 | 0.0111 −0.0166 −0.0000 | 0.58 | 3.409 | 14 |
| 60 | I 19 | −0.0000 −0.0075 0.0185 | 0.85 | 3.447 | 14 |
| 61 | I 21 | 0.0110 0.0167 0.0001 | 2.15 | 7.400 | 14 |
| 62 | I 21 | 0.0111 −0.0166 −0.0000 | 0.42 | 2.789 | 14 |
| 63 | I 21 | −0.0000 −0.0075 0.0185 | 0.06 | 1.751 | 14 |
| 64 | I 23 | 0.0110 0.0167 0.0001 | 0.70 | 3.572 | 14 |
| 65 | I 23 | 0.0111 −0.0166 −0.0000 | 0.58 | 3.602 | 14 |
| 66 | I 23 | −0.0000 −0.0075 0.0185 | 0.71 | 3.391 | 14 |
| 67 | I 25 | 0.0110 0.0167 0.0001 | 0.62 | 3.162 | 14 |
| 68 | I 25 | 0.0111 −0.0166 −0.0000 | 0.81 | 3.917 | 14 |
| 69 | I 25 | −0.0000 −0.0075 0.0185 | 0.33 | 1.811 | 11 |
| 70 | I 27 | 0.0110 0.0167 0.0001 | 0.59 | 3.373 | 14 |
| 71 | I 27 | 0.0111 −0.0166 −0.0000 | 1.05 | 3.289 | 14 |
| 72 | I 27 | −0.0000 −0.0075 0.0185 | 0.59 | 3.215 | 14 |
| 73 | I 29 | 0.0110 0.0167 0.0001 | 0.24 | 1.397 | 40 |
| 74 | I 29 | 0.0111 −0.0166 −0.0000 | 0.73 | 3.455 | 14 |
| 75 | I 29 | −0.0000 −0.0075 0.0185 | 0.72 | 3.274 | 14 |
| 76 | I 35 | 0.0110 0.0167 0.0001 | 0.19 | 1.306 | 14 |
| 77 | I 35 | 0.0111 −0.0166 −0.0000 | −0.03 | 1.908 | 14 |
| 78 | I 35 | −0.0000 −0.0075 0.0185 | 1.85 | 6.118 | 14 |
| 79 | I 41 | 0.0110 0.0167 0.0001 | 0.72 | 3.529 | 14 |
| 80 | I 41 | 0.0111 −0.0166 −0.0000 | 0.85 | 3.508 | 14 |
| 81 | I 41 | −0.0000 −0.0075 0.0185 | 0.46 | 3.253 | 14 |
| 82 | I 43 | 0.0110 0.0167 0.0001 | 0.60 | 2.976 | 11 |
| 83 | I 43 | 0.0111 −0.0166 −0.0000 | 0.67 | 3.294 | 14 |
| 84 | I 43 | −0.0000 −0.0075 0.0185 | 0.80 | 3.393 | 14 |

## The run that the report quotes

```
DAV:   8    -0.116929638067E+04    0.43068E-03   -0.33490E-03   488   0.117E-01    0.311E-01
DAV:   9    -0.116929641146E+04   -0.30787E-04   -0.12949E-03   464   0.637E-02    0.230E-01
DAV:  10    -0.116929639553E+04    0.15935E-04   -0.96340E-05   496   0.166E-02    0.166E-01
DAV:  11    -0.116929639468E+04    0.84514E-06   -0.28519E-05   504   0.842E-03    0.763E-02
DAV:  12    -0.116929639824E+04   -0.35595E-05   -0.72061E-06   416   0.600E-03    0.291E-02
DAV:  13    -0.116929639639E+04    0.18460E-05   -0.59676E-06   440   0.426E-03    0.206E-02
DAV:  14    -0.116929639578E+04    0.61869E-06   -0.10744E-06   264   0.178E-03
   1 F= -.11692964E+04 E0= -.11692964E+04  d E =-.466323E-12
```

```
  FREE ENERGIE OF THE ION-ELECTRON SYSTEM (eV)
  ---------------------------------------------------
  free  energy   TOTEN  =     -1169.29639578 eV

  energy  without entropy=    -1169.29639578  energy(sigma->0) =    -1169.29639578
 POSITION                                       TOTAL-FORCE (eV/Angst)
 -----------------------------------------------------------------------------------
     -9.01840      0.81512     -0.66261        -0.001114     -0.000987      0.003909
     -1.80878      0.81651     -0.66136         0.000656     -0.000571      0.003375
    -12.63054      2.41298     -1.98832         0.003692      0.012114      0.005054
     -5.42092      2.41436     -1.98706        -0.000707     -0.000995      0.011309
     -5.36926      1.30027     -9.95598        -0.006633     -0.008322      0.002978
    -12.57888      1.29889     -9.95723        -0.007603     -0.010062      0.003653
     -5.36726      4.53822    -12.62296        -0.000496      0.002627     -0.005677
    -12.57689      4.53683    -12.62422         0.001315      0.004530     -0.007932
     -9.01641      4.05307     -3.32960        -0.003357      0.012711      0.008528
     -1.80678      4.05445     -3.32834         0.017131      0.013619     -0.005556
     -1.75512      2.94036    -11.29726        -0.001353      0.000592     -0.010654
     -8.96475      2.93898    -11.29851         0.001765      0.001777     -0.012012
     -5.38046     -4.93744     -4.86385         0.000803     -0.097216      0.187066
     -5.40879      5.88819     -4.81172        -0.007223     -0.030799      0.029789
     -9.00516     10.29826     -8.44028         0.007075      0.037892     -0.025347
     -8.97687     -0.53485     -8.47386         0.006968      0.040056     -0.029579
    -10.24026      1.35048     -3.26484         0.008152     -0.046583     -0.040977
     -3.03064      1.35187     -3.26359         0.004385     -0.044746     -0.039835
    -11.39615      7.21166    -12.66168         0.008966     -0.003447     -0.006536
     -4.18653      7.21305    -12.66043         0.009412     -0.000713     -0.007796
    -10.14329      7.78147     -8.62014        -0.023057     -0.026931      0.003519
     -2.93367      7.78285     -8.61888        -0.024777     -0.027491      0.005975
     -7.81882      3.46495     -0.70909         0.010265     -0.006338     -0.003867
     -7.79053     -7.36816     -0.74267         0.004599     -0.006527     -0.002274
     -6.54751     -1.36484     -9.99335        -0.001011     -0.000194      0.001597
     -6.57579      9.46827     -9.95976        -0.001213      0.000474      0.002212
     -6.63032     -7.91147     -4.63169        -0.014712      0.018831      0.005372
     -6.65861      2.92163     -4.59811        -0.016020      0.014259      0.006341
    -10.18969      4.57329     -5.93383         0.013161     -0.000955     -0.024499
     -2.98006      4.57468     -5.93258        -0.000799      0.000781     -0.004808
     -7.83816      6.71818     -3.29223         0.002210     -0.001764     -0.003371
     -7.80987     -4.11493     -3.32581         0.009338     -0.004151     -0.013715
     -7.75534     13.26481     -8.65388         0.014227     -0.014406     -0.007981
     -7.72705      2.43171     -8.68747         0.013416     -0.014823     -0.007128
     -6.52678     -4.61865     -7.34307        -0.018616      0.010142     -0.135695
     -6.55507      6.21446     -7.30949         0.021761     -0.009801     -0.040175
     -7.85888      9.97199     -5.94251        -0.021534      0.009028      0.037371
     -7.83060     -0.86112     -5.97609        -0.022021      0.008530      0.040144
     -4.19598      0.78005     -7.35174         0.000218     -0.002147      0.002504
    -11.40560      0.77866     -7.35300         0.000730     -0.003067      0.003507
     -6.62942     -0.25025     -1.95681        -0.006445      0.003232      0.010888
     -6.65771     10.58286     -1.92322        -0.007769      0.002890      0.012278
    -11.37128      5.06652     -1.96167        -0.004106     -0.002038     -0.031338
     -4.16165      5.06791     -1.96041        -0.001756     -0.000110     -0.007455
     -4.24237     -2.42813     -4.66544         0.038272      0.059781     -0.013968
    -11.45199     -2.42951     -4.66670         0.023128      0.024193     -0.005623
     -3.01439      0.28682    -11.32391         0.001011     -0.000707      0.008348
    -10.22401      0.28543    -11.32517         0.000465     -0.000625      0.007772
     -6.56685      1.88839    -12.57649        -0.007162      0.004026      0.004762
     -6.59513     12.72150    -12.54290        -0.006801      0.004342      0.004710
     -7.75624      5.60359    -11.32877         0.007151     -0.003969     -0.010304
     -7.72795     -5.22952    -11.36235         0.007498     -0.004187     -0.008898
     -4.14540      4.00286    -10.02073        -0.005879      0.043889      0.040221
    -11.35503      4.00147    -10.02199        -0.006979      0.043856      0.041632
     -2.98951     -1.85833     -0.62389        -0.008976      0.000531      0.008356
    -10.19914     -1.85971     -0.62515        -0.009654     -0.000030      0.009832
 -----------------------------------------------------------------------------------
    total drift:                                0.000010     -0.000006      0.000026
```

## Frequencies at the wave vectors that the supercell holds, in THz

(0.500, 0.500, 0.000): 0.87 0.87 0.93 1.01 1.08 1.09 1.11 1.15 1.20 1.25 1.30 1.37 1.44 1.44 1.49 1.50 1.54 1.57 1.58 1.63 1.70 1.70 1.77 1.82 1.84 1.86 1.94 1.94 1.99 2.01 2.04 2.06 2.11 2.14 2.16 2.17 2.19 2.19 2.29 2.32 2.35 2.40 2.54 2.54 2.57 2.61 2.74 2.75 2.86 2.91 2.92 2.96 3.06 3.06 3.10 3.12 3.19 3.21 3.31 3.31 3.98 4.09 4.90 4.95 5.02 5.03 5.14 5.20 5.22 5.22 5.32 5.40 5.61 5.78 5.88 5.99 6.34 6.40 6.85 6.93 7.09 7.15 7.46 7.52

Further known sources of error: the phonons' missing dipole–dipole term.
